# Excerpts of the DFT runs: NaLi6Cr8CuO28

Calculated with VASP (r²SCAN+rVV10).

The nominal charges in NaLi6Cr8CuO28 are Na +1, Li +1, Cr +6, Cu +1 and O -2.

VASP, the last line of OSZICAR for every state that had DFT:
polymorph S64, state S64, 44 atoms: 1 F= -.41676102E+03 E0= -.41676102E+03  d E =-.488002E-18
    E0 / atoms = -416.76102 / 44 = -9.47184 eV
polymorph S39, state S39, 44 atoms: 1 F= -.41674062E+03 E0= -.41674062E+03  d E =-.101217E-35
    E0 / atoms = -416.74062 / 44 = -9.47138 eV
polymorph S18, state S18, 44 atoms: 1 F= -.41671712E+03 E0= -.41671712E+03  d E =-.413019E-50
    E0 / atoms = -416.71712 / 44 = -9.47084 eV
polymorph F2, state F2-1, 44 atoms: 1 F= -.41671405E+03 E0= -.41671405E+03  d E =-.760258E-17
    E0 / atoms = -416.71405 / 44 = -9.47077 eV
polymorph S38, state S38, 44 atoms: 1 F= -.41670782E+03 E0= -.41670782E+03  d E =-.250563E-18
    E0 / atoms = -416.70782 / 44 = -9.47063 eV
polymorph S64, state S25, 44 atoms: 1 F= -.41670080E+03 E0= -.41670080E+03  d E =-.803063E-36
    E0 / atoms = -416.70080 / 44 = -9.47047 eV
polymorph F2, state F2-3, 44 atoms: 1 F= -.41669341E+03 E0= -.41669341E+03  d E =-.809166E-19
    E0 / atoms = -416.69341 / 44 = -9.47030 eV
polymorph F3, state F3-1, 44 atoms: 1 F= -.41668430E+03 E0= -.41668430E+03  d E =-.137590E-35
    E0 / atoms = -416.68430 / 44 = -9.47010 eV
polymorph F1, state F1-1, 44 atoms: 1 F= -.41668004E+03 E0= -.41668004E+03  d E =-.751897E-34
    E0 / atoms = -416.68004 / 44 = -9.47000 eV
polymorph S39, state S99, 44 atoms: 1 F= -.41667498E+03 E0= -.41667498E+03  d E =-.465775E-13
    E0 / atoms = -416.67498 / 44 = -9.46989 eV
polymorph F1, state F1-8, 44 atoms: 1 F= -.41667282E+03 E0= -.41667282E+03  d E =-.107532E-16
    E0 / atoms = -416.67282 / 44 = -9.46984 eV
polymorph S64, state S143, 44 atoms: 1 F= -.41667076E+03 E0= -.41667076E+03  d E =-.966107E-23
    E0 / atoms = -416.67076 / 44 = -9.46979 eV
polymorph F1, state F1-25, 44 atoms: 1 F= -.41667006E+03 E0= -.41667006E+03  d E =-.221397E-16
    E0 / atoms = -416.67006 / 44 = -9.46977 eV
polymorph S38, state S59, 44 atoms: 1 F= -.41665985E+03 E0= -.41665985E+03  d E =-.681399E-68
    E0 / atoms = -416.65985 / 44 = -9.46954 eV
polymorph F1, state F1-40, 44 atoms: 1 F= -.41665692E+03 E0= -.41665692E+03  d E =-.148765E-42
    E0 / atoms = -416.65692 / 44 = -9.46948 eV
polymorph S17, state S17, 44 atoms: 1 F= -.41664738E+03 E0= -.41664738E+03  d E =-.478256E-16
    E0 / atoms = -416.64738 / 44 = -9.46926 eV
polymorph S34, state S34, 44 atoms: 1 F= -.41663479E+03 E0= -.41663479E+03  d E =-.918821E-81
    E0 / atoms = -416.63479 / 44 = -9.46897 eV
polymorph S22, state S22, 44 atoms: 1 F= -.41662370E+03 E0= -.41662370E+03  d E =-.256637E-50
    E0 / atoms = -416.62370 / 44 = -9.46872 eV
polymorph S17, state S15, 44 atoms: 1 F= -.41661433E+03 E0= -.41661433E+03  d E =-.227624E-18
    E0 / atoms = -416.61433 / 44 = -9.46851 eV
polymorph F2, state F2-5, 44 atoms: 1 F= -.41660926E+03 E0= -.41660926E+03  d E =-.197573E-11
    E0 / atoms = -416.60926 / 44 = -9.46839 eV
polymorph F3, state F3-4, 44 atoms: 1 F= -.41658577E+03 E0= -.41658577E+03  d E =-.103136E-25
    E0 / atoms = -416.58577 / 44 = -9.46786 eV
polymorph F2, state F2-7, 44 atoms: 1 F= -.41657979E+03 E0= -.41657979E+03  d E =-.138798E-64
    E0 / atoms = -416.57979 / 44 = -9.46772 eV
polymorph F3, state F3-10, 44 atoms: 1 F= -.41657945E+03 E0= -.41657945E+03  d E =-.892966E-36
    E0 / atoms = -416.57945 / 44 = -9.46771 eV
polymorph S151, state S151, 44 atoms: 1 F= -.41657295E+03 E0= -.41657295E+03  d E =-.832369E-14
    E0 / atoms = -416.57295 / 44 = -9.46757 eV
polymorph S53, state S35, 44 atoms: 1 F= -.41655006E+03 E0= -.41655006E+03  d E =-.223199E-14
    E0 / atoms = -416.55006 / 44 = -9.46705 eV
polymorph S22, state S21, 44 atoms: 1 F= -.41651803E+03 E0= -.41651803E+03  d E =-.687731E-16
    E0 / atoms = -416.51803 / 44 = -9.46632 eV
polymorph F1, state F1-SQS, 44 atoms: 1 F= -.41648616E+03 E0= -.41648616E+03  d E =-.201872E-21
    E0 / atoms = -416.48616 / 44 = -9.46559 eV
polymorph F3, state F3-20, 44 atoms: 1 F= -.41644141E+03 E0= -.41644141E+03  d E =-.855931E-25
    E0 / atoms = -416.44141 / 44 = -9.46458 eV
polymorph S53, state S53, 44 atoms: 1 F= -.41641993E+03 E0= -.41641993E+03  d E =-.405228E-17
    E0 / atoms = -416.41993 / 44 = -9.46409 eV
polymorph S770, state S770, 44 atoms: 1 F= -.41602376E+03 E0= -.41602376E+03  d E =-.197356E-13
    E0 / atoms = -416.02376 / 44 = -9.45509 eV
polymorph S662, state S662, 44 atoms: 1 F= -.41548442E+03 E0= -.41548442E+03  d E =-.203777E-33
    E0 / atoms = -415.48442 / 44 = -9.44283 eV

VASP's OSZICAR for state S64:
       N       E                     dE             d eps       ncg     rms          rms(c)
DAV:   1    -0.417713974774E+03   -0.41771E+03   -0.79527E+00 10704   0.341E+01    0.964E+00
DAV:   2    -0.421499161939E+03   -0.37852E+01   -0.53783E+00 10072   0.591E+01    0.298E+01
DAV:   3    -0.417576204764E+03    0.39230E+01   -0.41256E+01  9496   0.502E+01    0.105E+01
DAV:   4    -0.417063737664E+03    0.51247E+00   -0.72147E-01 10312   0.155E+01    0.540E+00
DAV:   5    -0.416857178855E+03    0.20656E+00   -0.31552E-01 10480   0.930E+00    0.295E+00
DAV:   6    -0.416790268942E+03    0.66910E-01   -0.17381E-01 10960   0.589E+00    0.150E+00
DAV:   7    -0.416772637913E+03    0.17631E-01   -0.35740E-02 11424   0.224E+00    0.102E+00
DAV:   8    -0.416764803557E+03    0.78344E-02   -0.25060E-02 10976   0.268E+00    0.743E-01
DAV:   9    -0.416760921652E+03    0.38819E-02   -0.12957E-02 11088   0.139E+00    0.320E-01
DAV:  10    -0.416761014126E+03   -0.92474E-04   -0.48663E-03 11304   0.758E-01    0.179E-01
DAV:  11    -0.416761140766E+03   -0.12664E-03   -0.11963E-03 10912   0.621E-01    0.153E-01
DAV:  12    -0.416760981634E+03    0.15913E-03   -0.51279E-04  9320   0.472E-01    0.466E-02
DAV:  13    -0.416761012918E+03   -0.31283E-04   -0.15659E-04  9024   0.149E-01    0.279E-02
DAV:  14    -0.416761021218E+03   -0.83003E-05   -0.16792E-05  4480   0.107E-01
   1 F= -.41676102E+03 E0= -.41676102E+03  d E =-.488002E-18

VASP's OUTCAR for state S64, positions and forces, with the atoms in the order Li Li Li Li Li Li O O O O O O O O O O O O O O O O O O O O O O O O O O O O Na Cr Cr Cr Cr Cr Cr Cr Cr Cu:
 POSITION                                       TOTAL-FORCE (eV/Angst)
 -----------------------------------------------------------------------------------
      2.20051      2.71352      4.87438        -0.003005     -0.006772     -0.010040
      0.34800      5.59971      0.13573        -0.006288     -0.009911      0.009876
      1.30685      5.57047      4.40971        -0.003055      0.005248     -0.006244
      6.77731     -1.40906      9.02791         0.002230      0.006146      0.000278
      4.16720      1.47613      0.15334        -0.003861      0.005156      0.015222
      4.99708      1.48862      4.42337        -0.000038     -0.006516     -0.003566
      4.53358      1.19142      8.05609        -0.004490      0.029843      0.019051
      1.22567      2.92899      8.21203        -0.019867      0.012252     -0.010362
      1.42371      4.33024      5.96412        -0.002228      0.001693     -0.000838
      2.33892     -1.26205      3.47071         0.001397      0.017083     -0.008069
      2.69457     -0.54421      6.95648        -0.011237     -0.015717     -0.001399
      6.82915      5.44099      3.55847         0.000365      0.004348     -0.002766
      6.83117      4.07020      1.23466        -0.000034      0.001295     -0.001666
      3.93488      4.41401      7.84931         0.003039      0.002778     -0.001613
      3.99172      2.88797      5.67589         0.006469      0.006626      0.001547
      0.91755      0.77155      2.30018         0.008739     -0.003587      0.002095
      1.08350      1.29439      5.70780         0.002012      0.009939     -0.007994
      2.13176      3.97002      3.34785         0.001754     -0.000916     -0.009627
      2.07818      5.23627      1.01949         0.005648     -0.001378      0.002926
      6.73933      7.05913      1.03232         0.001262      0.002457      0.006726
      0.51606     -2.82654      8.17768         0.001226     -0.017238     -0.009312
      5.03635     -1.35688      8.07579         0.012698     -0.007981      0.010111
      5.13728      0.00194      5.78287         0.008772     -0.002105     -0.013569
      5.89382      2.95948      3.44979        -0.000641      0.003353     -0.006517
      6.32641      3.54939      6.84206         0.010589      0.006360      0.004839
      3.17943      1.22353      3.74424        -0.003896     -0.002713     -0.005667
      3.38322      0.01163      1.40857        -0.004747     -0.000065      0.016549
      0.22398      0.14396      7.92185        -0.001572      0.003620      0.003650
      0.38592     -1.24677      5.65122        -0.008723     -0.010581     -0.013701
      4.46282      4.99682      2.26197         0.003626     -0.001799      0.003778
      4.80344      5.42554      5.53578         0.007543     -0.003254      0.003985
      5.87605     -0.12284      3.26808        -0.001106     -0.002012     -0.002309
      5.94845      1.27525      0.99573         0.003688     -0.003282      0.009102
      3.17353      2.85800      1.16857         0.000145      0.000431      0.001355
      3.29016      2.62239      9.15128         0.013678     -0.015579      0.007679
      0.56916      4.10330      7.32611        -0.004513      0.002969      0.011586
      6.05386      4.32271      2.63221         0.001095     -0.007321     -0.000256
      4.71417      4.09841      6.46948        -0.005661     -0.000284     -0.006320
      2.91837      4.22782      1.95192        -0.008954      0.005641      0.000940
      4.37305     -0.15671      7.22556         0.009622     -0.009196     -0.009054
      2.49375      0.15768      2.74663         0.002404     -0.010134     -0.003206
      1.05928     -0.06408      6.54923        -0.006432      0.005414      0.007933
      6.68800      0.13943      1.86691        -0.007012     -0.000220     -0.002488
      5.94023     -1.48673      4.68355        -0.000642      0.005909     -0.002648
 -----------------------------------------------------------------------------------
    total drift:                               -0.043830     -0.001162      0.003640
